# Powder patterns and thermal motion: CrGaPRu3O9, polymorph S32

DFT here is VASP in r²SCAN+rVV10.

The nominal charges in CrGaPRu3O9 are Cr +3, Ga +3, P +3, Ru +3 and O -2.

Conventional cell of polymorph S32 at 300 K, from DFT's static cell and the learned potential's expansion by zero-point and thermal motion together
| Space group | a (Å) | b | c | α (°) | β | γ |
| --- | --- | --- | --- | --- | --- | --- |
| P-1 | 5.735 | 7.016 | 8.847 | 101.7 | 99.7 | 113.9 |

Its highest X-ray peaks from 2θ = 3.1° to 70°, simulated for a wavelength of 1.5406 Å and lines 0.12° wide, each given by the reflection that adds the most at its top, and how far the learned potential's own cell would shift that
| h k l | d (Å) | 2θ (°) | Peak's height (highest = 100) | Shift in 2θ (°) |
| --- | --- | --- | --- | --- |
| 0 2 0 | 3.058 | 29.18 | 100 | 0.03 |
| 0 0 3 | 2.772 | 32.27 | 65 | 0.19 |
| 2 0 −2 | 2.483 | 36.15 | 57 | 0.17 |
| 2 −2 1 | 2.469 | 36.36 | 40 | 0.18 |
| 0 2 −3 | 2.454 | 36.59 | 29 | 0.17 |
| −2 2 2 | 2.247 | 40.10 | 25 | 0.13 |

Mean square displacements in S32 at 300 K, in the learned potential (Å²)
| O | P | Cr | Ga | Ru |
| --- | --- | --- | --- | --- |
| 0.0040 | 0.0029 | 0.0028 | 0.0037 | 0.0022 |

Limits and warnings
Texture, absorption, anomalous scattering and diffuse scattering are left out.
The neutron pattern is the nuclei's alone, with no magnetic lines.
No separate long-range electric term is added to the phonons, so the splitting of longitudinal from transverse optical modes is missing at Γ and rough near it.
